# The study of a defect for F1-3: KTlV6Ag2Au2O18

Its self-consistent runs, the preliminary ones and those for corrections included. Energies and band edges depend on the cutoff and k-points, and different programs and functionals share no zero. A gap that is reported also takes in k-points off these meshes
| Program | Functional | Cutoff (eV) | Cell | Å³/atom | k-points | Energy (eV) | Band edges on its mesh (eV) | Pressure (GPa) | Largest force (eV/Å) |
| --- | --- | --- | --- | --- | --- | --- | --- | --- | --- |
| Our DFT code | r2scan+rvv10 | 500 | K2Tl2Ag4Au4V12O36 | 13.464 | 8 | −164522.89134 | 7.8629 9.4835 | −0.142 | 0.0741 |
| Our DFT code | r2scan+rvv10 | 500 | K2Tl2Ag4Au4V12O36 | 13.457 | 8 | −164522.89297 | 7.8683 9.4950 | 0.001 | 0.0038 |
| Our DFT code | r2scan+rvv10 | 500 | K2Tl2Ag4Au4V12O36 | 13.457 | 31 | −164522.89308 | 7.8684 9.5127 | 0.001 | 0.0037 |
| Our DFT code | r2scan (the frozen core as stored) | 500 | K2Tl2Ag4Au4V12O36 | 13.457 | 8 | −164569.80615 | 7.8856 9.5120 | 1.292 | 0.0645 |
| Our DFT code | r2scan (the frozen core as stored) | 500 | K2Tl2Ag4Au4V12O36 | 13.457 | 31 | −164569.80626 | 7.8857 9.5297 | 1.292 | 0.0645 |
| Our DFT code | r2scan (the frozen core as stored) | 500 | K2Tl2Ag4Au4V12O36 | 13.457 | 31 | −164569.80626 | 7.8857 9.5297 |  |  |
| Our DFT code | hse06 (the frozen core as stored) | 500 | K2Tl2Ag4Au4V12O36 | 13.457 | 6 | −164324.85731 | 7.4128 9.9858 |  |  |
| Our DFT code | r2scan (the frozen core as stored) | 500 | K2Tl2Ag4Au4V12O36 | 13.457 | 19 | −164569.80623 | 7.8857 9.5236 | 1.292 | 0.0645 |
| VASP | r2scan | 420 | K2Tl2Ag4Au4V12O36 | 13.457 | 19 | −906.51106 |  | 0.956 | 0.8942 |
| VASP | r2scan+rvv10 | 420 | K2Tl2Ag4Au4V12O36 | 13.457 | 19 | −892.42979 |  | −0.281 | 0.9484 |
| Our DFT code | r2scan | 500 | K2Tl2Ag4Au4V12O36 | 13.457 | 8 | −164569.79673 | 7.8872 9.5147 | 1.331 | 0.0576 |
| Our DFT code | r2scan | 500 | K2Tl2Ag4Au4V12O36 | 13.457 | 31 | −164569.79683 | 7.8872 9.5324 | 1.331 | 0.0576 |
| Our DFT code | r2scan | 500 | K2Tl2Ag4Au4V12O36 | 13.457 | 8 | −164569.79673 | 7.8872 9.5147 |  |  |
| Our DFT code | r2scan | 500 | K2Tl2Ag4Au4V12O36 | 13.457 | 19 | −164569.79681 | 7.8872 9.5263 |  |  |
| VASP | r2scan+rvv10 | 420 | Ag1 | 17.278 | 104 | −21.03347 |  | −1.804 | 0.0000 |
| VASP | r2scan+rvv10 | 420 | Au1 | 17.537 | 104 | −50.38272 |  | −1.647 | 0.0000 |
| VASP | r2scan+rvv10 | 420 | K1 | 76.265 | 35 | −5.71510 |  | −0.081 | 0.0000 |
| VASP | r2scan+rvv10 | 420 | Tl2 | 30.055 | 95 | −105.62103 |  | −0.894 | 0.0000 |
| VASP | r2scan+rvv10 | 420 | V1 | 13.261 | 145 | −13.81436 |  | −1.153 | 0.0000 |
| Our DFT code | r2scan+rvv10 (spin) | 500 | V4Ag4O12 | 12.446 | 20 | −48899.35588 | 8.8614 10.4519 | −3.221 | 0.6093 |
| Our DFT code | r2scan+rvv10 | 500 | V4Ag4O12 | 12.216 | 9 | −48899.41222 | 9.1290 10.8577 | −0.006 | 0.0110 |
| Our DFT code | r2scan+rvv10 | 500 | V4Ag4O12 | 12.216 | 60 | −48899.41243 | 9.1363 10.8113 | −0.006 | 0.0110 |
| Our DFT code | r2scan+rvv10 (spin) | 500 | Tl1Au3O6 | 14.588 | 21 | −54334.50916 | 9.2741 10.5921 | −1.715 | 0.1342 |
| Our DFT code | r2scan+rvv10 | 500 | Tl1Au3O6 | 14.053 | 16 | −54334.56960 | 10.0880 11.3918 | 0.063 | 0.0445 |
| Our DFT code | r2scan+rvv10 | 500 | Tl1Au3O6 | 14.077 | 16 | −54334.57089 | 10.0414 11.4710 | −0.002 | 0.0004 |
| Our DFT code | r2scan+rvv10 | 500 | Tl1Au3O6 | 14.077 | 88 | −54334.57172 | 10.0413 11.3008 | −0.003 | 0.0019 |
| Our DFT code | r2scan+rvv10 (spin) | 500 | K2V6O16 | 13.277 | 14 | −29692.82665 | 4.2717 6.5436 | −3.306 | 0.9622 |
| Our DFT code | r2scan+rvv10 | 500 | K2V6O16 | 12.788 | 9 | −29692.93906 | 4.7307 7.0713 | −0.015 | 0.0121 |
| Our DFT code | r2scan+rvv10 | 500 | K2V6O16 | 12.788 | 48 | −29692.93908 | 4.7307 7.0493 | −0.014 | 0.0121 |
| Our DFT code | r2scan+rvv10 (spin) | 500 | K3V5O14 | 14.844 | 11 | −27182.16911 | 3.5208 5.9619 | −2.906 | 0.8725 |
| Our DFT code | r2scan+rvv10 | 500 | K3V5O14 | 14.339 | 8 | −27182.25149 | 3.9265 6.3744 | −0.008 | 0.0256 |
| Our DFT code | r2scan+rvv10 | 500 | K3V5O14 | 14.339 | 31 | −27182.25141 | 3.9119 6.3744 | −0.007 | 0.0256 |
| Our DFT code | r2scan+rvv10 (spin) | 500 | V5Tl3O14 | 15.315 | 11 | −56916.25267 | 4.8114 6.7911 | −2.843 | 0.8474 |
| Our DFT code | r2scan+rvv10 | 500 | V5Tl3O14 | 14.701 | 8 | −56916.34687 | 5.3903 7.3018 | −0.023 | 0.0340 |
| Our DFT code | r2scan+rvv10 | 500 | V5Tl3O14 | 14.681 | 8 | −56916.34739 | 5.4171 7.3170 | −0.005 | 0.0125 |
| Our DFT code | r2scan+rvv10 | 500 | V5Tl3O14 | 14.681 | 31 | −56916.34752 | 5.4171 7.3170 | −0.005 | 0.0123 |

Its other runs
| Program | Run | Functional | Cutoff or basis | Atoms | k-mesh | Charge | Energy (eV) | Levels round the gap (eV) |
| --- | --- | --- | --- | --- | --- | --- | --- | --- |
| VASP | supercell | pbesol | 300 eV | 120 | one point |  | −889.17713 | 2.444 2.477 3.872 3.905 |
| VASP | supercell | pbesol | 300 eV | 119 | one point | -1 | −882.81771 | 2.293 2.391 3.721 3.745 |
| VASP | supercell | pbesol | 300 eV | 119 | one point | -1 | −882.61494 | 2.278 2.320 3.728 3.753 |
| VASP | supercell | pbesol | 300 eV | 119 | one point | -1 | −882.54483 | 2.281 2.313 3.738 3.757 |
| VASP | supercell | pbesol | 300 eV | 119 | one point | +1 | −888.18358 | 2.099 2.363 2.860 3.576 |
| VASP | supercell | pbesol | 300 eV | 119 | one point | +1 | −888.18910 | 2.099 2.345 2.872 3.580 |
| VASP | supercell | pbesol | 300 eV | 119 | one point | +1 | −885.53829 | 2.337 2.479 3.382 3.734 |
| VASP | supercell | pbesol | 300 eV | 119 | one point |  | −885.44536 | 2.346 2.587 3.656 3.714; 2.086 2.350 2.888 3.693 |
| VASP | supercell | pbesol | 300 eV | 119 | one point |  | −885.44844 | 2.331 2.591 3.659 3.714; 2.083 2.334 2.893 3.696 |
| VASP | supercell | pbesol | 300 eV | 119 | one point |  | −885.44584 | 2.339 2.592 3.661 3.717; 2.086 2.342 2.893 3.697 |
| VASP | supercell | r2scan+rvv10 | 420 eV | 120 | one point |  | −1785.08906 | 2.167 2.194 3.796 3.837 |
| VASP | supercell | r2scan+rvv10 | 420 eV | 119 | one point | -1 | −1760.79210 | 2.008 2.124 3.643 3.674 |
| VASP | supercell | r2scan+rvv10 | 420 eV | 119 | one point | +1 | −1765.56457 | 1.800 2.059 2.671 3.458 |
| VASP | supercell | r2scan+rvv10 | 420 eV | 119 | one point |  | −1763.15793 | 2.047 2.145 3.566 3.590; 1.780 2.054 2.777 3.620 |
| VASP | supercell distorted for a carrier | pbesol | 300 eV | 119 | one point | -1 | −882.44769 | 2.305 3.204 3.747 3.775 |
| VASP | supercell distorted for a carrier | pbesol | 300 eV | 119 | one point | -1 | −882.44303 | 2.303 3.207 3.748 3.776 |
| VASP | supercell distorted for a carrier | pbesol | 300 eV | 119 | one point | -1 | −882.44484 | 2.304 3.205 3.747 3.776 |
| VASP | supercell distorted for a carrier | pbesol | 300 eV | 119 | one point | -1 | −882.41841 | 2.306 3.229 3.751 3.779 |
| VASP | supercell distorted for a carrier | r2scan+rvv10 | 420 eV | 119 | one point | -1 | −1760.33766 | 1.996 3.011 3.660 3.706 |
| VASP | supercell | pbesol | 300 eV | 119 | one point | -1 | −882.81397 | 2.300 2.414 3.722 3.743 |
| VASP | supercell | pbesol | 300 eV | 120 | one point |  | −889.17442 | 2.448 2.487 3.872 3.906 |
| VASP | supercell | r2scan+rvv10 | 420 eV | 119 | one point | -1 | −1760.20651 | 2.007 3.103 3.659 3.705 |
